# Excerpts of the DFT runs: Na5SbO

Calculated with VASP (r²SCAN+rVV10).

The nominal charges in Na5SbO are Na +1, Sb -3 and O -2.

VASP, the last line of OSZICAR for every state that had DFT:
polymorph S1, state S1, 28 atoms: 1 F= -.21575219E+03 E0= -.21575219E+03  d E =-.133549E-12
    E0 / atoms = -215.75219 / 28 = -7.70544 eV
polymorph S2, state S2, 14 atoms: 1 F= -.10786663E+03 E0= -.10786663E+03  d E =-.102973E-15
    E0 / atoms = -107.86663 / 14 = -7.70476 eV
polymorph S3, state S3, 28 atoms: 1 F= -.21567886E+03 E0= -.21567886E+03  d E =-.498239E-19
    E0 / atoms = -215.67886 / 28 = -7.70282 eV
polymorph S4, state S4, 28 atoms: 1 F= -.21567046E+03 E0= -.21567046E+03  d E =-.608249E-23
    E0 / atoms = -215.67046 / 28 = -7.70252 eV
polymorph S7, state S7, 28 atoms: 1 F= -.21566398E+03 E0= -.21566398E+03  d E =-.257217E-15
    E0 / atoms = -215.66398 / 28 = -7.70229 eV
polymorph S8, state S8, 28 atoms: 1 F= -.21565500E+03 E0= -.21565500E+03  d E =-.111835E-12
    E0 / atoms = -215.65500 / 28 = -7.70196 eV
polymorph S6, state S9, 28 atoms: 1 F= -.21564969E+03 E0= -.21564969E+03  d E =-.660079E-24
    E0 / atoms = -215.64969 / 28 = -7.70177 eV
polymorph S6, state S6, 14 atoms: 1 F= -.10782454E+03 E0= -.10782454E+03  d E =-.169931E-24
    E0 / atoms = -107.82454 / 14 = -7.70175 eV
polymorph S12, state S12, 28 atoms: 1 F= -.21563681E+03 E0= -.21563681E+03  d E =-.194489E-28
    E0 / atoms = -215.63681 / 28 = -7.70131 eV
polymorph S5, state S5, 28 atoms: 1 F= -.21563655E+03 E0= -.21563655E+03  d E =-.328237E-18
    E0 / atoms = -215.63655 / 28 = -7.70131 eV
polymorph S18, state S18, 28 atoms: 1 F= -.21554988E+03 E0= -.21554988E+03  d E =-.393409E-11
    E0 / atoms = -215.54988 / 28 = -7.69821 eV
polymorph S38, state S38, 42 atoms: 1 F= -.32315757E+03 E0= -.32315757E+03  d E =-.378781E-18
    E0 / atoms = -323.15757 / 42 = -7.69423 eV
polymorph S58, state S58, 56 atoms: 1 F= -.43050099E+03 E0= -.43050099E+03  d E =-.132798E-14
    E0 / atoms = -430.50099 / 56 = -7.68752 eV
polymorph S77, state S77, 28 atoms: 1 F= -.21512012E+03 E0= -.21512012E+03  d E =-.518317E-22
    E0 / atoms = -215.12012 / 28 = -7.68286 eV
polymorph S85, state S85, 28 atoms: 1 F= -.21500539E+03 E0= -.21500539E+03  d E =-.156719E-23
    E0 / atoms = -215.00539 / 28 = -7.67876 eV
polymorph S114, state S114, 28 atoms: 1 F= -.21495884E+03 E0= -.21495884E+03  d E =-.164116E-19
    E0 / atoms = -214.95884 / 28 = -7.67710 eV
polymorph S135, state S135, 28 atoms: 1 F= -.21467228E+03 E0= -.21467228E+03  d E =-.762469E-25
    E0 / atoms = -214.67228 / 28 = -7.66687 eV
polymorph S210, state S210, 28 atoms: 1 F= -.21461544E+03 E0= -.21461544E+03  d E =-.176977E-12
    E0 / atoms = -214.61544 / 28 = -7.66484 eV

VASP's OSZICAR for state S1:
       N       E                     dE             d eps       ncg     rms          rms(c)
DAV:   1    -0.215827131817E+03   -0.21583E+03   -0.44595E+00  9300   0.110E+01    0.163E+00
DAV:   2    -0.215766456376E+03    0.60675E-01   -0.47179E-01 11610   0.520E+00    0.768E-01
DAV:   3    -0.215758214422E+03    0.82420E-02   -0.51584E-02 10815   0.134E+00    0.394E-01
DAV:   4    -0.215754244118E+03    0.39703E-02   -0.13107E-02 11775   0.920E-01    0.143E-01
DAV:   5    -0.215753424927E+03    0.81919E-03   -0.18656E-03 11310   0.286E-01    0.844E-02
DAV:   6    -0.215752373900E+03    0.10510E-02   -0.62208E-04 12015   0.164E-01    0.241E-02
DAV:   7    -0.215752218485E+03    0.15542E-03   -0.12441E-04  8880   0.654E-02    0.222E-02
DAV:   8    -0.215752222526E+03   -0.40413E-05   -0.14805E-05  5580   0.358E-02
   1 F= -.21575222E+03 E0= -.21575222E+03  d E =-.988613E-16

VASP's OUTCAR for state S1, positions and forces, with the atoms in the order O O O O Na Na Na Na Na Na Na Na Na Na Na Na Na Na Na Na Na Na Na Na Sb Sb Sb Sb:
 POSITION                                       TOTAL-FORCE (eV/Angst)
 -----------------------------------------------------------------------------------
      1.44886      1.57837     10.81358        -0.007081     -0.000000     -0.010996
      1.51189      4.73510      2.86674         0.007081     -0.000000     -0.010996
      4.47263      4.73510      5.08010         0.007081     -0.000000      0.010996
      4.40960      1.57837     13.02694        -0.007081     -0.000000      0.010996
      0.09847      2.98795     12.01246        -0.002601     -0.000911      0.004782
      3.05921      2.98795     11.82806        -0.002601     -0.000911     -0.004782
      5.82302      3.32551      3.88122         0.002601      0.000911     -0.004782
      2.86228      3.32551      4.06562         0.002601      0.000911      0.004782
      1.12157      6.27029      1.22911        -0.006128     -0.006878      0.009296
      4.08231      3.19990      6.71773        -0.006128      0.006878     -0.009296
      4.79992      0.04317     14.66457         0.006128      0.006878     -0.009296
      1.83918      3.11356      9.17594         0.006128     -0.006878      0.009296
      1.83918      0.04317      9.17594         0.006128      0.006878      0.009296
      2.40859      1.57837     14.40743         0.005993     -0.000000     -0.006287
      0.55215      4.73510      6.46059        -0.005993     -0.000000     -0.006287
      1.12157      3.19990      1.22911        -0.006128      0.006878      0.009296
      4.08231      6.27029      6.71773        -0.006128     -0.006878     -0.009296
      3.51289      4.73510      1.48625        -0.005993     -0.000000      0.006287
      5.36934      1.57837      9.43309         0.005993     -0.000000      0.006287
      4.79992      3.11356     14.66457         0.006128     -0.006878     -0.009296
      0.09847      0.16878     12.01246        -0.002601      0.000911      0.004782
      3.05921      0.16878     11.82806        -0.002601      0.000911     -0.004782
      5.82302      6.14468      3.88122         0.002601     -0.000911     -0.004782
      2.86228      6.14468      4.06562         0.002601     -0.000911      0.004782
      1.27215      1.57837      6.37235         0.004119     -0.000000     -0.022220
      4.23289      1.57837      1.57449         0.004119     -0.000000      0.022220
      4.64934      4.73510      9.52133        -0.004119     -0.000000      0.022220
      1.68859      4.73510     14.31919        -0.004119     -0.000000     -0.022220
 -----------------------------------------------------------------------------------
    total drift:                               -0.000000     -0.000000      0.000000
